# Optical properties: Ca2Hf3Se8S24, polymorph S6

The nominal charges in Ca2Hf3Se8S24 are Ca +2, Hf +4, Se +4 and S -2.

Optical properties of Ca2Hf3Se8S24 in polymorph S6
Structure: S6 (P1), 37 atoms
Method: independent electrons in r²SCAN+rVV10, shifted by 0.69 eV to HSE06's gap
Left out: excitons, local fields (not in the ±; a field response has them), transitions that need a phonon, spin–orbit coupling in the spectrum, bands over 22 eV up


VASP, static dielectric tensor before the shift
     E(ev)        X           Y           Z          XY          YZ          ZX
    0.000000    7.235609    6.913611    6.753357    0.416581    0.095949   -0.573984

VASP, HSE06's levels at the band edges (eV)
 k-point     8 :       0.5000    0.5000    0.5000
  band No.  band energies     occupation
    123       2.6085      2.00000
    124       2.9066      2.00000
    125       5.1363      0.00000
    126       5.1857      0.00000
 k-point     3 :       0.0000    0.5000    0.0000
  band No.  band energies     occupation
    123       2.6317      2.00000
    124       2.8163      2.00000
    125       5.1086      0.00000
    126       5.3290      0.00000

Direct transitions in r²SCAN+rVV10, with oscillator strengths f along x, y, z
lowest: 1.524 eV at (0, 0, 0.5), (Se p 45% and S p 43%) → (S p 61% and S s 12%), f = 0.0322, 0.0150, 0.0340
lowest with f ≥ 0.05: 1.568 eV at (0.333, 0.333, 0.5), (Se p 64% and S p 28%) → (S p 54%, Se p 17% and S s 11%), f = 0.0206, 0.0141, 0.0745

First and highest prominent peaks of the mean ε₂ below 12 eV
5.06 eV: 6.21, S p → S p 18% and S p → Se p 16%
6.96 eV: 6.13, S p → Hf d 14% and S p → S p 13%

Highest prominent peak of the loss function below 22 eV
21.2 eV: 4.05
the last 2 eV aren't reliable (no local fields, and the bands are running out)

Colour of daylight after 10 µm (CIELAB)
after the shift: L* 75, a* 51, b* 128
with no shift: L* 0, a* 0, b* 0

Values (± is the change between k-meshes, and at least the last digit)
Gap in r²SCAN+rVV10 (eV): 1.51
Gap in HSE06 (eV): 2.20 ± 0.01
Least direct gap after the shift (eV): 2.22 ± 0.01
Gap in HSE06 with r²SCAN's spin–orbit change (eV): 2.19 ± 0.01
Mean electronic permittivity after the shift: 6.21 ± 0.11
Most that the missing bands could add to it, by the sum rule: 0.09
Mean permittivity with no shift: 6.97
Mean index at 589 nm: 2.772 ± 0.012
Birefringence at 589 nm without local fields: 0.370 ± 0.018
Energy at which absorption first reaches 1 per µm (eV): 2.26 ± 0.05
Absorption 0.5 eV above the least direct gap (1/µm): 10.3 ± 1.6
Exciton's radius in the hydrogen model (Å): 2.3 (under the model's least radius, 8; binding: no value)
Ideal solar efficiency of a 500 nm film (%): 16.8 ± 1.3
Solar limit of a perfect absorber with the same gap (%): 18.5 ± 0.3

Wall time and hardware
Rough PBE steps, only to start the orbitals (for the spectrum), in VASP at 600 eV, 37 atoms of S6 (P1), 8 k-points, 160 bands: 198 s on 16 CPU cores (Intel(R) Xeon(R) Processor)
r²SCAN+rVV10, self-consistent (for the spectrum), in VASP at 600 eV, 37 atoms of S6 (P1), 8 k-points, 160 bands: 329 s on 16 CPU cores (Intel(R) Xeon(R) Processor)
r²SCAN+rVV10, dielectric function at the held density (for the spectrum), in VASP at 600 eV, 37 atoms of S6 (P1), 5 k-points, 400 bands: 203 s on 16 CPU cores (Intel(R) Xeon(R) Processor)
r²SCAN+rVV10, dielectric function at the held density (for the spectrum), in VASP at 600 eV, 37 atoms of S6 (P1), 20 k-points, 400 bands: 629 s on 16 CPU cores (Intel(R) Xeon(R) Processor)
r²SCAN+rVV10, dipoles at single k-points at the held density (for the spectrum), in VASP at 600 eV, 37 atoms of S6 (P1), 3 k-points, 176 bands: 113 s on 16 CPU cores (Intel(R) Xeon(R) Processor)
Rough PBE steps, only to start the orbitals (for HSE06's gap), in VASP at 500 eV, 37 atoms of S6 (P1), 8 k-points, 158 bands: 70 s on 16 CPU cores (Intel(R) Xeon(R) Processor)
r²SCAN, self-consistent (for HSE06's gap), in VASP at 500 eV, 37 atoms of S6 (P1), 8 k-points, 158 bands: 129 s on 16 CPU cores (Intel(R) Xeon(R) Processor)
r²SCAN, continued with the band edges' points (for HSE06's gap), in VASP at 500 eV, 37 atoms of S6 (P1), 9 k-points, 158 bands: 158 s on 16 CPU cores (Intel(R) Xeon(R) Processor)
HSE06, self-consistent from converged r²SCAN orbitals (for HSE06's gap), in VASP at 500 eV, 37 atoms of S6 (P1), 9 k-points, 160 bands: 1644 s on 16 CPU cores (Intel(R) Xeon(R) Processor)
Rough PBE steps, only to start the orbitals (for the error bar of HSE06's gap), in VASP at 500 eV, 37 atoms of S6 (P1), 4 k-points, 158 bands: 41 s on 16 CPU cores (Intel(R) Xeon(R) Processor)
r²SCAN, self-consistent (for the error bar of HSE06's gap), in VASP at 500 eV, 37 atoms of S6 (P1), 4 k-points, 158 bands: 89 s on 16 CPU cores (Intel(R) Xeon(R) Processor)
r²SCAN, continued with the band edges' points (for the error bar of HSE06's gap), in VASP at 500 eV, 37 atoms of S6 (P1), 6 k-points, 158 bands: 138 s on 16 CPU cores (Intel(R) Xeon(R) Processor)
HSE06, self-consistent from converged r²SCAN orbitals (for the error bar of HSE06's gap), in VASP at 500 eV, 37 atoms of S6 (P1), 6 k-points, 160 bands: 730 s on 16 CPU cores (Intel(R) Xeon(R) Processor)
Rough PBE steps, only to start the orbitals (for the spin–orbit change), in VASP at 500 eV, 37 atoms of S6 (P1), 4 k-points, 158 bands: 67 s on 16 CPU cores (Intel(R) Xeon(R) Processor)
r²SCAN, self-consistent (for the spin–orbit change), in VASP at 500 eV, 37 atoms of S6 (P1), 4 k-points, 158 bands: 128 s on 16 CPU cores (Intel(R) Xeon(R) Processor)
r²SCAN, continued with the band edges' points (for the spin–orbit change), in VASP at 500 eV, 37 atoms of S6 (P1), 6 k-points, 158 bands: 188 s on 16 CPU cores (Intel(R) Xeon(R) Processor)
Rough PBE steps, only to start the orbitals of spinors (for the spin–orbit change), in VASP at 500 eV, 37 atoms of S6 (P1), 4 k-points, 316 bands: 355 s on 16 CPU cores (Intel(R) Xeon(R) Processor)
r²SCAN with spin–orbit coupling, self-consistent (for the spin–orbit change), in VASP at 500 eV, 37 atoms of S6 (P1), 4 k-points, 316 bands: 1217 s on 16 CPU cores (Intel(R) Xeon(R) Processor)
r²SCAN with spin–orbit coupling, continued with the band edges' points (for the spin–orbit change), in VASP at 500 eV, 37 atoms of S6 (P1), 6 k-points, 316 bands: 1534 s on 16 CPU cores (Intel(R) Xeon(R) Processor)

Further known sources of error: the limited number of empty bands.
